# A search for hops corrected by DFT for S2: LuTa3SeBr22

Its self-consistent runs
| Program | Functional | Cutoff (eV) | Cell | Å³/atom | k-points | Energy (eV) | Pressure (GPa) | Largest force (eV/Å) |
| --- | --- | --- | --- | --- | --- | --- | --- | --- |
| VASP | r2scan+rvv10 (charge +1) | 600 | Lu4Ta12Se4Br87 | 31.572 | 1 | −2061.27374 | −0.451 | 0.8983 |
| VASP | r2scan+rvv10 (charge +1) | 600 | Lu4Ta12Se4Br87 | 31.572 | 1 | −2061.68387 | −0.444 | 0.8673 |
| VASP | r2scan+rvv10 (charge +1) | 600 | Lu4Ta12Se4Br87 | 31.572 | 1 | −2062.00188 | −0.430 | 0.7838 |
| VASP | r2scan+rvv10 (charge +1) | 600 | Lu4Ta12Se4Br87 | 31.572 | 1 | −2062.04259 | −0.347 | 1.2447 |
| VASP | r2scan+rvv10 (charge +1) | 600 | Lu4Ta12Se4Br87 | 31.572 | 1 | −2062.13883 | −0.421 | 0.3511 |
| VASP | r2scan+rvv10 (charge +1) | 600 | Lu4Ta12Se4Br87 | 31.572 | 1 | −2062.16639 | −0.415 | 0.2271 |
| VASP | r2scan+rvv10 (charge +1) | 600 | Lu4Ta12Se4Br87 | 31.572 | 1 | −2061.30600 | −0.434 | 0.8438 |
| VASP | r2scan+rvv10 (charge +1) | 600 | Lu4Ta12Se4Br87 | 31.572 | 1 | −2061.70461 | −0.444 | 0.8121 |
| VASP | r2scan+rvv10 (charge +1) | 600 | Lu4Ta12Se4Br87 | 31.572 | 1 | −2062.00687 | −0.430 | 0.6939 |
| VASP | r2scan+rvv10 (charge +1) | 600 | Lu4Ta12Se4Br87 | 31.572 | 1 | −2062.02313 | −0.337 | 1.4105 |
| VASP | r2scan+rvv10 (charge +1) | 600 | Lu4Ta12Se4Br87 | 31.572 | 1 | −2062.12524 | −0.415 | 0.3595 |
| VASP | r2scan+rvv10 (charge +1) | 600 | Lu4Ta12Se4Br87 | 31.572 | 1 | −2061.15131 | −0.404 | 0.2479 |
| VASP | r2scan+rvv10 (charge +1) | 600 | Lu4Ta12Se4Br87 | 31.572 | 1 | −2061.18863 | −0.362 | 0.0931 |
